# A search for the easiest hydrolysis for F1-1: Hg2Ge3Ru3Pb4F44

Its self-consistent runs, the preliminary ones and those for corrections included. Energies and band edges depend on the cutoff and k-points, and different programs and functionals share no zero
| Program | Functional | Cutoff (eV) | Cell | Å³/atom | k-points | Energy (eV) | Pressure (GPa) | Largest force (eV/Å) |
| --- | --- | --- | --- | --- | --- | --- | --- | --- |
| VASP | r2scan+rvv10 (spin) | 500 | F8Pb2 | 13.350 | 9 | −154.47649 |  | 0.0900 |
| VASP | r2scan+rvv10 | 600 | F8Pb2 | 12.942 | 6 | −154.46395 | −0.072 | 0.0076 |
| VASP | r2scan+rvv10 | 600 | F8Pb2 | 12.942 | 27 | −154.46592 | −0.017 | 0.0076 |
| VASP | r2scan+rvv10 (spin) | 500 | Ge1Hg1F6 | 13.416 | 14 | −97.39725 |  | 0.0577 |
| VASP | r2scan+rvv10 | 600 | Ge1Hg1F6 | 12.885 | 6 | −97.40398 | 0.084 | 0.0040 |
| VASP | r2scan+rvv10 | 600 | Ge1Hg1F6 | 12.885 | 40 | −97.40650 | 0.030 | 0.0044 |
| VASP | r2scan+rvv10 (spin) | 500 | Pb1Ge1F6 | 12.766 | 12 | −107.63016 |  | 0.1399 |
| VASP | r2scan+rvv10 | 600 | Pb1Ge1F6 | 12.295 | 12 | −107.66028 | −0.018 | 0.0141 |
| VASP | r2scan+rvv10 | 600 | Pb1Ge1F6 | 12.295 | 46 | −107.66035 | 0.031 | 0.0150 |
| VASP | r2scan+rvv10 (spin) | 500 | Pb1F4 | 15.492 | 12 | −77.02953 |  | 0.0614 |
| VASP | r2scan+rvv10 | 600 | Pb1F4 | 14.198 | 9 | −77.06772 | −0.017 | 0.0001 |
| VASP | r2scan+rvv10 | 600 | Pb1F4 | 14.158 | 12 | −77.06802 | −0.025 | 0.0005 |
| VASP | r2scan+rvv10 | 600 | Pb1F4 | 14.158 | 40 | −77.06816 | −0.004 | 0.0003 |
| VASP | r2scan+rvv10 | 600 | O1H2 | 650.000 | 1 | −15.06425 | −0.002 | 0.0013 |
| VASP | r2scan+rvv10 | 600 | O1H2 | 650.000 | 1 | −15.06426 | −0.002 | 0.0012 |
| VASP | r2scan+rvv10 | 600 | F1H1 | 975.000 | 1 | −9.02222 | 0.001 | 0.0004 |
| VASP | r2scan+rvv10 (spin) | 500 | Hg4F8 | 13.007 | 12 | −237.03781 |  | 0.0681 |
| VASP | r2scan+rvv10 | 600 | Hg4F8 | 12.721 | 10 | −237.05006 | 0.103 | 0.0064 |
| VASP | r2scan+rvv10 | 600 | Hg4F8 | 12.721 | 36 | −237.05403 | 0.088 | 0.0061 |
| VASP | r2scan+rvv10 (spin) | 500 | Ru2O4 | 10.396 | 15 | −80.16348 |  | 0.1386 |
| VASP | r2scan+rvv10 | 600 | Ru2O4 | 10.327 | 24 | −80.19025 | −0.016 | 0.0177 |
| VASP | r2scan+rvv10 (spin) | 500 | Ru2O4 | 10.327 | 33 | −80.16431 |  | 0.0301 |
| VASP | r2scan+rvv10 | 500 | Ru2O4 | 10.327 | 33 | −80.16432 |  | 0.0307 |
| VASP | r2scan+rvv10 (spin) | 500 | Ru2O4 | 10.327 | 33 | −80.23112 |  | 0.1119 |
| VASP | r2scan+rvv10 (spin) | 500 | Ru4O8 | 10.327 | 18 | −160.34612 |  | 0.3555 |
| VASP | r2scan+rvv10 (spin) | 500 | Ru4O8 | 10.327 | 32 | −160.32042 |  | 0.1981 |
| VASP | r2scan+rvv10 (spin) | 500 | Ru4O8 | 10.327 | 17 | −160.34829 |  | 0.3840 |
| VASP | r2scan+rvv10 (spin) | 600 | Ru4O8 | 10.333 | 13 | −160.41012 | 0.021 | 0.0026 |
| VASP | r2scan+rvv10 (spin) | 600 | Ru4O8 | 10.324 | 13 | −160.40812 | −0.027 | 0.0008 |
| VASP | r2scan+rvv10 (spin) | 600 | Ru2O4 | 10.422 | 24 | −80.24957 | 0.023 | 0.0257 |
| VASP | r2scan+rvv10 (spin) | 600 | Ru2O4 | 10.422 | 84 | −80.25477 | −0.007 | 0.0274 |
| VASP | r2scan+rvv10 (spin) | 500 | Ru2Pb2F14 | 13.456 | 13 | −240.62346 |  | 0.2842 |
| VASP | r2scan+rvv10 (spin) | 600 | Ru2Pb2F14 | 13.193 | 10 | −240.68049 | −0.063 | 0.0098 |
| VASP | r2scan+rvv10 | 500 | Ru2Pb2F14 | 13.193 | 11 | −237.58214 |  | 0.1271 |
| VASP | r2scan+rvv10 (spin) | 500 | Ru2Pb2F14 | 13.193 | 11 | −240.68122 |  | 0.0125 |
| VASP | r2scan+rvv10 (spin) | 500 | Ru2Pb2F14 | 13.193 | 11 | −240.68547 |  | 0.0144 |
| VASP | r2scan+rvv10 (spin) | 500 | Ru4Pb4F28 | 13.193 | 7 | −481.39086 |  | 0.0148 |
| VASP | r2scan+rvv10 (spin) | 500 | Ru2Pb2F14 | 13.193 | 13 | −240.68226 |  | 0.0104 |
| VASP | r2scan+rvv10 (spin) | 600 | Ru2Pb2F14 | 13.193 | 50 | −240.68465 | −0.079 | 0.0079 |
| VASP | r2scan+rvv10 (spin) | 500 | Hg2F8H4 | 10.973 | 12 | −156.73158 |  | 0.0367 |
| VASP | r2scan+rvv10 | 600 | Hg2F8H4 | 10.721 | 8 | −156.74213 | −0.077 | 0.0087 |
| VASP | r2scan+rvv10 | 600 | Hg2F8H4 | 10.721 | 37 | −156.74285 | −0.114 | 0.0090 |
| VASP | r2scan+rvv10 (spin) | 500 | Hg4Ru4F28 | 16.245 | 6 | −439.65017 |  | 0.3915 |
| VASP | r2scan+rvv10 (spin) | 600 | Hg4Ru4F28 | 14.864 | 4 | −440.07416 | −0.052 | 0.0252 |
| VASP | r2scan+rvv10 (spin) | 600 | Hg4Ru4F28 | 14.849 | 4 | −440.07423 | −0.002 | 0.0054 |
| VASP | r2scan+rvv10 | 500 | Hg4Ru4F28 | 14.849 | 6 | −433.88910 |  | 0.1520 |
| VASP | r2scan+rvv10 (spin) | 500 | Hg4Ru4F28 | 14.849 | 6 | −440.11279 |  | 0.0421 |
| VASP | r2scan+rvv10 (spin) | 500 | Hg4Ru4F28 | 14.849 | 6 | −440.12313 |  | 0.0432 |
| VASP | r2scan+rvv10 (spin) | 500 | Hg4Ru4F28 | 14.849 | 6 | −440.11891 |  | 0.0426 |
| VASP | r2scan+rvv10 (spin) | 600 | Hg4Ru4F28 | 14.849 | 17 | −440.08629 | −0.048 | 0.0064 |
| VASP | r2scan+rvv10 (spin) | 500 | Hg4Ru4F28 | 16.245 | 11 | −439.64688 |  | 0.3915 |
| VASP | r2scan+rvv10 (spin) | 500 | Hg4Ru4F28 | 16.245 | 11 | −439.65436 |  | 0.3883 |
| VASP | r2scan+rvv10 (spin) | 500 | Hg4Ru4F28 | 16.245 | 11 | −439.64868 |  | 0.3914 |
| VASP | r2scan+rvv10 (spin) | 600 | Hg4Ru4F28 | 14.860 | 4 | −440.08344 | 0.024 | 0.0123 |
| VASP | r2scan+rvv10 (spin) | 600 | Hg4Ru4F28 | 14.844 | 4 | −440.08415 | −0.024 | 0.0085 |
